# Local structure and the atoms' vibrations: Li20Zr2Ti, polymorph S5

Li20Zr2Ti is treated as an alloy, with no charges.

Local structure and the atoms' vibrations of polymorph S5: near contacts, from the learned potential's harmonic phonons
| Pair | Contacts in the primitive cell | Mean length (Å) | Static variance (Å²) | Thermal σ² at 20 K (Å²) | At 300 K | Range of lengths (Å) | Range of σ² at 300 K |
| --- | --- | --- | --- | --- | --- | --- | --- |
| Li–Li | 234 | 3.061 | 0.0002 | 0.0204 | 0.0438 | 3.041 to 3.114 | 0.0406 to 0.0501 |
| Li–Ti | 2 | 3.068 | 0.0000 | 0.0114 | 0.0250 | 3.068 to 3.068 | 0.0250 to 0.0250 |
| Li–Zr | 10 | 3.181 | 0.0020 | 0.0105 | 0.0221 | 3.126 to 3.228 | 0.0201 to 0.0239 |
| Ti–Ti | 4 | 3.060 | 0.0004 | 0.0042 | 0.0127 | 3.041 to 3.079 | 0.0112 to 0.0144 |
| Zr–Ti | 14 | 3.025 | 0.0035 | 0.0033 | 0.0099 | 2.939 to 3.139 | 0.0079 to 0.0131 |
| Zr–Zr | 12 | 3.118 | 0.0042 | 0.0027 | 0.0093 | 3.071 to 3.245 | 0.0076 to 0.0108 |

The atoms' vibrations in S5, where β is the reduced partition function ratio for a nominal isotope one unit heavier than the element's mean mass
| Element | Kinetic energy at 300 K (meV) | Mean force constant (N/m) | 1000 ln β per mass unit at 300 K | At 600 K |
| --- | --- | --- | --- | --- |
| Li | 42.77 | 23 | 19.44 | 4.96 |
| Ti | 41.10 | 89 | 1.84 | 0.46 |
| Zr | 40.15 | 100 | 0.58 | 0.15 |

Limits and warnings
The motion is harmonic, so the peaks are symmetric. These values have no error bar of their own.
For Li in S5 44% of the rms force isn't harmonic at 600 K, so that element's motion is rough from there.

Wall time and hardware
The phonons, the pair distributions and the neutron spectra together, in the learned potential, for S5 (46 atoms in the cell): 124 s on one H100 and 20 CPU cores, both shared with up to five other calculations.
